# Thermal conductivity of the lattice: Mn5Co3F26, polymorph S61

The nominal charges in Mn5Co3F26 are Mn +4, Co +2 and F -1.

Thermal conductivity of the lattice of polymorph S61, from three-phonon and isotope scattering in the learned potential (phono3py, relaxation times, with the terms between branches)
| T (K) | Mean over directions (W/(m K)) | Share from coherence between branches |
| --- | --- | --- |
| 100 | 6.74 | 2% |
| 200 | 3.03 | 12% |
| 300 | 2.22 | 23% |
| 600 | 1.52 | 45% |
| 900 | 1.30 | 57% |

At 300 K, in W/(m K)
| Mean | Error bar | Along a | Along b | Along c | Mean with 30 nm grains |
| --- | --- | --- | --- | --- | --- |
| 2.2 | ±0.8 | 2.48 | 2.52 | 1.65 | 1.61 |

Sources of the error bar of S61, added in quadrature
| Source | Arithmetic | Change (W/(m K)) |
| --- | --- | --- |
| Mesh, carried on to an endless one | (2.216 − 1.885)/(∛(168/60) − 1) | 0.808 |
| Range of the constants | 1.811 − 1.885 | −0.074 |

Diffusivity κ/C and effusivity √(κC) of S61, from the mean conductivity and the harmonic heat capacity
| T (K) | κ (W/(m K)) | C (MJ/(m³ K)) | Diffusivity (mm²/s) | Effusivity (W √s/(m² K)) |
| --- | --- | --- | --- | --- |
| 100 | 6.74 | 1.22 | 5.54 | 2860 |
| 300 | 2.22 | 2.75 | 0.805 | 2470 |
| 600 | 1.52 | 3.24 | 0.470 | 2220 |

The modes of S61 at 300 K, with medians weighted by the heat carried as particles
| Median frequency (THz) | Speed (km/s) | Lifetime (ps) | Mean free path (nm) |
| --- | --- | --- | --- |
| 1.8 | 2.22 | 5.9 | 13 |

Anharmonicity of S61
| T (K) | Width ÷ frequency, capped at 100%, mean by heat capacity | Heat capacity in overdamped modes | Anharmonic share of the rms force |
| --- | --- | --- | --- |
| 100 | 0.6% | 0.0% | 20% |
| 300 | 2.3% | 0.0% | 25% |
| 600 | 4.6% | 0.0% | 34% |

Limits and warnings
The bar is the mean's alone, and covers the mesh and the range of the third-order constants, but those constants weren't tested against DFT for S61. It doesn't cover the harmonic supercell's size, four-phonon scattering, the shift of frequencies with temperature or defects, which may matter more.
In S61 a coarser mesh changes the value at 300 K by −15%, so it isn't converged to better than that.
The potential has no spins, so magnetic order, its heat capacity and its coupling to the lattice are left out.
No separate long-range electric term is added to the phonons, so the splitting of longitudinal from transverse optical modes is missing at Γ and rough near it.
The values are for a perfect crystal, and assume that the phase survives at each temperature.

Wall time and hardware
The test of anharmonicity, the third-order constants and phono3py's three runs, in the learned potential, for S61 (34 atoms in the cell): 1,393 s on one H100 and 20 CPU cores, both shared with up to five other calculations.


